# Phonons of CaV2O6 in DFT: CaTi2V4O15

Calculated with VASP (r²SCAN+rVV10) and phonopy.

## The displacements

| Run | Atom | Displacement (Å) | Energy above the undisplaced cell (meV) | Restoring force over displacement (eV/Å²) | Electronic steps |
| --- | --- | --- | --- | --- | --- |
| 1 | O 1 | 0.0035 −0.0143 −0.0135 | 4.44 | 21.240 | 13 |
| 2 | O 1 | −0.0152 0.0000 −0.0130 | 0.95 | 4.964 | 13 |
| 3 | O 17 | 0.0035 −0.0143 −0.0135 | 2.47 | 13.127 | 13 |
| 4 | O 17 | −0.0152 0.0000 −0.0130 | 6.51 | 33.802 | 13 |
| 5 | O 25 | 0.0035 −0.0143 −0.0135 | 1.90 | 8.338 | 13 |
| 6 | O 25 | −0.0152 0.0000 −0.0130 | 3.50 | 18.503 | 13 |
| 7 | Ca 49 | 0.0035 −0.0143 −0.0135 | 1.94 | 8.591 | 13 |
| 8 | Ca 49 | −0.0152 0.0000 −0.0130 | 1.15 | 5.755 | 13 |
| 9 | V 57 | 0.0035 −0.0143 −0.0135 | 7.30 | 35.037 | 13 |
| 10 | V 57 | −0.0152 0.0000 −0.0130 | 10.57 | 52.991 | 13 |
| 11 | O 1 | −0.0035 0.0143 0.0135 | 4.53 | 21.389 | 13 |
| 12 | O 1 | 0.0152 −0.0000 0.0130 | 1.04 | 5.019 | 13 |
| 13 | O 17 | −0.0035 0.0143 0.0135 | 3.22 | 13.079 | 13 |
| 14 | O 17 | 0.0152 −0.0000 0.0130 | 6.44 | 30.967 | 13 |
| 15 | O 25 | −0.0035 0.0143 0.0135 | 1.93 | 8.583 | 13 |
| 16 | O 25 | 0.0152 −0.0000 0.0130 | 4.02 | 19.084 | 13 |
| 17 | V 57 | −0.0035 0.0143 0.0135 | 7.02 | 34.324 | 13 |
| 18 | V 57 | 0.0152 −0.0000 0.0130 | 11.13 | 55.531 | 13 |
| 19 | Ca 49 | −0.0035 0.0143 0.0135 | 1.94 | 8.590 | 13 |
| 20 | Ca 49 | 0.0152 −0.0000 0.0130 | 1.15 | 5.706 | 13 |

## The run that the report quotes

```
DAV:   7    -0.828396737176E+03    0.13115E-02   -0.86572E-03  1360   0.967E-01    0.197E-01
DAV:   8    -0.828396625765E+03    0.11141E-03   -0.27853E-03  1376   0.330E-01    0.988E-02
DAV:   9    -0.828396636481E+03   -0.10716E-04   -0.66513E-04  1344   0.164E-01    0.773E-02
DAV:  10    -0.828396641137E+03   -0.46563E-05   -0.19318E-04  1176   0.993E-02    0.514E-02
DAV:  11    -0.828396632796E+03    0.83415E-05   -0.11768E-04  1216   0.628E-02    0.145E-02
DAV:  12    -0.828396632272E+03    0.52401E-06   -0.42742E-05  1064   0.429E-02    0.688E-03
DAV:  13    -0.828396633072E+03   -0.80006E-06   -0.11125E-05   816   0.268E-02
   1 F= -.82839663E+03 E0= -.82839663E+03  d E =-.163818E-18
```

```
  FREE ENERGIE OF THE ION-ELECTRON SYSTEM (eV)
  ---------------------------------------------------
  free  energy   TOTEN  =      -828.39663307 eV

  energy  without entropy=     -828.39663307  energy(sigma->0) =     -828.39663307
 POSITION                                       TOTAL-FORCE (eV/Angst)
 -----------------------------------------------------------------------------------
     -2.67900     -7.25975      0.70463         0.038326     -0.007330      0.031149
     -2.67900    -10.88962      0.70463         0.038326      0.007330      0.031149
     -0.89718     -7.25975     -6.15396         0.000246     -0.001741     -0.004697
     -2.67900     -3.62987      0.70463         0.000246      0.001741     -0.004697
     -5.78683    -12.70456     -6.12337        -0.001100      0.008009     -0.002327
     -5.78683     -1.81493     -6.12337        -0.005856      0.000000     -0.002783
     -5.78683     -5.44481     -6.12337        -0.001100     -0.008009     -0.002327
     -5.78683     -9.07468     -6.12337        -0.002558      0.000000      0.000374
     -2.21065     -1.81494     -0.67404         0.001836     -0.000000      0.000270
     -2.21065     -5.44481     -0.67404        -0.000994      0.007099      0.004000
     -2.21065     -9.07469     -0.67404         0.030471     -0.000000      0.052374
     -2.21065    -12.70456     -0.67404        -0.000994     -0.007099      0.004000
     -5.31848     -7.25975     -7.50205        -0.000139     -0.000419      0.005277
     -5.31848    -10.88963     -7.50205        -0.000139      0.000419      0.005277
     -7.10030     -7.25975     -0.64346        -0.001675      0.004589     -0.000183
     -5.31848     -3.62988     -7.50205        -0.001675     -0.004589     -0.000183
     -2.12872     -9.07469      2.61700         0.316114     -0.000000      0.489379
     -0.34689     -5.44481     -4.24159         0.015733      0.003780     -0.017476
     -0.34689     -9.07469     -4.24159         0.010325     -0.000000     -0.027057
     -2.12872     -5.44481      2.61700         0.015733     -0.003780     -0.017476
     -3.45472     -7.25975    -11.06959         0.004845      0.004439     -0.027211
     -5.23655     -3.62988     -4.21100         0.004845     -0.004439     -0.027211
     -5.23655     -7.25975     -4.21100         0.007581     -0.000401     -0.029989
     -5.23655    -10.88963     -4.21100         0.007581      0.000401     -0.029989
     -4.55755     -9.07469      1.50053         0.444412     -0.000000     -0.012618
     -2.77573     -5.44481     -5.35806        -0.009948     -0.001016     -0.002866
     -2.77573     -9.07469     -5.35806        -0.011593      0.000000     -0.003228
     -4.55755     -5.44481      1.50053        -0.009948      0.001016     -0.002866
     -5.88355     -7.25975    -12.18606        -0.015586      0.000756     -0.002220
     -7.66538     -3.62987     -5.32747        -0.015586     -0.000756     -0.002220
     -7.66538     -7.25975     -5.32747        -0.029960     -0.006359      0.004719
     -7.66538    -10.88962     -5.32747        -0.029960      0.006359      0.004719
     -4.54276     -7.25975      4.27218        -0.004659     -0.000231      0.029510
     -2.76093     -3.62987     -2.58641        -0.004659      0.000231      0.029510
     -2.76093     -7.25975     -2.58641        -0.011841      0.001202      0.021977
     -2.76093    -10.88962     -2.58641        -0.011841     -0.001202      0.021977
     -5.86876     -5.44481     -9.41442        -0.016261      0.004818      0.019155
     -5.86876     -9.07468     -9.41442        -0.010600      0.000000      0.025770
     -7.65059     -5.44481     -2.55583        -0.016261     -0.004818      0.019155
     -7.65059     -9.07468     -2.55583        -0.032700      0.000000     -0.001485
     -2.11393     -7.25975      5.38865         0.022395     -0.003517     -0.006782
     -0.33210     -3.62988     -1.46995         0.022395      0.003517     -0.006782
     -0.33210     -7.25975     -1.46995         0.018382      0.003429      0.000942
     -0.33210    -10.88963     -1.46995         0.018382     -0.003429      0.000942
     -3.43993     -5.44481     -8.29795         0.009868     -0.001162      0.002586
     -3.43993     -9.07469     -8.29795         0.007254     -0.000000      0.007182
     -5.22175     -5.44481     -1.43936         0.009868      0.001162      0.002586
     -5.22175     -9.07469     -1.43936        -0.012543      0.000000     -0.004788
     -0.89091     -7.25975      3.42930         0.029569      0.044108      0.025306
      0.89091     -3.62988     -3.42930         0.029569     -0.044108      0.025306
      0.89091     -7.25975     -3.42930        -0.000463     -0.001725      0.000926
     -0.89091     -3.62988      3.42930        -0.000463      0.001725      0.000926
     -3.99874    -12.70456     -3.39871         0.000597     -0.001461     -0.001152
     -3.99874     -1.81494     -3.39871         0.008847     -0.000000     -0.030588
     -3.99874     -5.44481     -3.39871         0.000597      0.001461     -0.001152
     -3.99874     -9.07469     -3.39871         0.002434     -0.000000      0.007370
     -2.95303     -9.07469      1.17907        -0.914757      0.000000     -0.646303
     -1.18644     -5.44481     -5.69247        -0.010943      0.004678      0.000294
     -1.18644     -9.07469     -5.69247        -0.010214      0.000000      0.007407
     -2.96827     -5.44481      1.16612        -0.010943     -0.004678      0.000294
     -7.85792     -7.25975      1.19671        -0.000107     -0.008900      0.008385
     -6.07609     -3.62987     -5.66189        -0.000107      0.008900      0.008385
     -6.07609     -7.25975     -5.66189         0.006633      0.005439      0.000899
     -6.07609    -10.88962     -5.66189         0.006633     -0.005439      0.000899
     -0.13956     -7.25975     -7.99412        -0.003967      0.006594      0.002506
     -1.92139     -3.62987     -1.13553        -0.003967     -0.006594      0.002506
     -1.92139     -7.25975     -1.13553        -0.001285     -0.028740      0.000806
     -1.92139    -10.88962     -1.13553        -0.001285      0.028740      0.000806
     -5.02921     -5.44481     -7.96353         0.013809      0.004785      0.000616
     -5.02921     -9.07469     -7.96353         0.012993     -0.000000     -0.008147
     -6.81104     -5.44481     -1.10494         0.013809     -0.004785      0.000616
     -6.81104     -9.07469     -1.10494         0.048026     -0.000000      0.018565
 -----------------------------------------------------------------------------------
    total drift:                               -0.001568     -0.000037      0.000429
```

## Frequencies at the wave vectors that the supercell holds, in THz

(0.500, 0.250, 0.000): 0.80 3.10 3.23 3.91 4.57 4.78 5.99 6.75 7.59 8.16 8.24 9.16 9.50 10.76 11.01 12.13 12.15 12.17 12.76 14.81 15.25 22.49 22.97 25.84 26.67 28.94 29.40

(0.000, 0.500, 0.000): 1.72 2.16 2.30 3.02 3.98 4.16 5.15 5.15 6.12 7.09 7.30 7.37 7.95 9.89 10.35 10.50 10.93 12.53 13.48 14.78 16.58 17.77 22.11 25.97 26.98 30.51 30.95

(0.250, 0.125, 0.500): 1.81 2.83 3.08 3.53 4.17 4.41 5.74 6.64 6.92 7.10 8.03 9.16 9.50 9.67 10.11 11.27 11.58 11.74 12.98 15.69 15.88 19.98 23.76 25.75 27.58 29.05 30.02

Further known sources of error: the phonons' missing dipole–dipole term.
